# A search under pressure: NaTi3Al3Br4Cl18

DFT here is VASP in r²SCAN+rVV10.

P2 at 1 GPa, as DFT relaxed it:
P1; a 6.114, b 7.062, c 17.620, α 99.6, β 93.7, γ 101.8
Na 0.224 0.430 0.472
Ti 0.463 0.934 0.206
Ti 0.333 0.803 0.856
Ti 0.407 0.558 0.029
Al 0.684 0.506 0.316
Al 0.148 0.332 0.698
Al 0.702 0.074 0.536
Br 0.361 0.947 0.332
Br 0.118 0.281 0.989
Br 0.586 0.573 0.909
Br 0.218 0.101 0.157
Cl 0.441 0.232 0.720
Cl 0.930 0.076 0.450
Cl 0.335 0.446 0.326
Cl 0.880 0.582 0.423
Cl 0.558 0.324 0.544
Cl 0.893 0.049 0.647
Cl 0.443 0.817 0.522
Cl 0.773 0.240 0.249
Cl 0.241 0.622 0.154
Cl 0.577 0.069 0.910
Cl 0.778 0.742 0.252
Cl 0.494 0.744 0.748
Cl 0.089 0.511 0.617
Cl 0.655 0.893 0.092
Cl 0.038 0.449 0.807
Cl 0.173 0.762 0.979
Cl 0.658 0.419 0.079
Cl 0.051 0.927 0.819
Na has 6 Cl at 2.64–2.76 Å; Ti has 5 or 6 Br/Cl at 2.18–2.70 Å; Al has 4 Cl at 2.09–2.27 Å.

VASP's OSZICAR for P2 at 1 GPa, and the stress from its OUTCAR, to which the script adds a correction for the finite basis (the Pulay stress):
       N       E                     dE             d eps       ncg     rms          rms(c)
DAV:   1    -0.278965856530E+03   -0.27897E+03   -0.92710E+00  9740   0.471E+01    0.109E+01
DAV:   2    -0.275337098911E+03    0.36288E+01   -0.71552E+00  9968   0.342E+01    0.877E+00
DAV:   3    -0.274490787333E+03    0.84631E+00   -0.15680E+00  9408   0.266E+01    0.358E+00
DAV:   4    -0.274361442371E+03    0.12934E+00   -0.55545E-01 10224   0.529E+00    0.187E+00
DAV:   5    -0.274378764915E+03   -0.17323E-01   -0.12619E-01 10256   0.418E+00    0.110E+00
DAV:   6    -0.274363505783E+03    0.15259E-01   -0.65795E-02 10302   0.297E+00    0.560E-01
DAV:   7    -0.274361276161E+03    0.22296E-02   -0.85363E-03 10128   0.104E+00    0.329E-01
DAV:   8    -0.274361713330E+03   -0.43717E-03   -0.22298E-03 10208   0.407E-01    0.260E-01
DAV:   9    -0.274361530920E+03    0.18241E-03   -0.30657E-03  9904   0.103E+00    0.215E-01
DAV:  10    -0.274360532979E+03    0.99794E-03   -0.11002E-03  9520   0.452E-01    0.470E-02
DAV:  11    -0.274360532628E+03    0.35089E-06   -0.16059E-04  9280   0.750E-02    0.276E-02
DAV:  12    -0.274360530502E+03    0.21260E-05   -0.10229E-05  4912   0.258E-02
   1 F= -.27436053E+03 E0= -.27436053E+03  d E =-.214153E-12
  in kB       8.09835     7.87712     8.19807     0.11797    -0.09817    -0.05065
  external pressure =        8.06 kB  Pullay stress =        0.00 kB

S348 at 1 GPa, as DFT relaxed it:
P1; a 7.243, b 8.960, c 12.199, α 94.3, β 92.1, γ 103.1
Na 0.531 0.095 0.245
Ti 0.458 0.608 0.967
Ti 0.047 0.181 0.772
Ti 0.642 0.563 0.589
Al 0.849 0.261 0.013
Al 0.233 0.816 0.389
Al 0.989 0.110 0.332
Br 0.759 0.014 0.721
Br 0.469 0.542 0.145
Br 0.258 0.022 0.739
Br 0.227 0.743 0.940
Cl 0.434 0.669 0.669
Cl 0.144 0.587 0.423
Cl 0.565 0.131 0.015
Cl 0.492 0.947 0.464
Cl 0.814 0.251 0.396
Cl 0.568 0.319 0.610
Cl 0.051 0.119 0.972
Cl 0.920 0.662 0.670
Cl 0.233 0.845 0.217
Cl 0.388 0.389 0.862
Cl 0.015 0.942 0.456
Cl 0.831 0.969 0.196
Cl 0.091 0.321 0.632
Cl 0.266 0.242 0.312
Cl 0.736 0.742 0.934
Cl 0.649 0.596 0.415
Cl 0.890 0.380 0.862
Cl 0.939 0.419 0.149
Na has 6 Cl at 2.68–3.06 Å; Ti has 4 or 5 Br/Cl at 2.16–2.54 Å; Al has 4 Cl at 2.08–2.28 Å.

VASP's OSZICAR for S348 at 1 GPa, and the stress from its OUTCAR, to which the script adds a correction for the finite basis (the Pulay stress):
       N       E                     dE             d eps       ncg     rms          rms(c)
DAV:   1    -0.277996388178E+03   -0.27800E+03   -0.89436E+00  6872   0.421E+01    0.997E+00
DAV:   2    -0.275062514981E+03    0.29339E+01   -0.60438E+00  6976   0.314E+01    0.731E+00
DAV:   3    -0.274431549865E+03    0.63097E+00   -0.11923E+00  6760   0.218E+01    0.300E+00
DAV:   4    -0.274394254998E+03    0.37295E-01   -0.41318E-01  7112   0.490E+00    0.154E+00
DAV:   5    -0.274404650476E+03   -0.10395E-01   -0.77967E-02  7144   0.295E+00    0.818E-01
DAV:   6    -0.274394421004E+03    0.10229E-01   -0.29886E-02  6952   0.228E+00    0.411E-01
DAV:   7    -0.274393817503E+03    0.60350E-03   -0.60604E-03  6944   0.934E-01    0.225E-01
DAV:   8    -0.274393869659E+03   -0.52156E-04   -0.13551E-03  7024   0.369E-01    0.175E-01
DAV:   9    -0.274393347053E+03    0.52261E-03   -0.12196E-03  6936   0.558E-01    0.861E-02
DAV:  10    -0.274393227733E+03    0.11932E-03   -0.32224E-04  6320   0.202E-01    0.181E-02
DAV:  11    -0.274393227185E+03    0.54761E-06   -0.29390E-05  4056   0.471E-02
   1 F= -.27439323E+03 E0= -.27439323E+03  d E =-.644549E-20
  in kB       9.18348     9.53298     9.50109    -0.02279     0.01474     0.05780
  external pressure =        9.41 kB  Pullay stress =        0.00 kB

S339 at 1 GPa, as DFT relaxed it:
P1; a 6.304, b 9.188, c 14.194, α 99.3, β 100.0, γ 96.3
Na 0.217 0.351 0.963
Ti 0.094 0.962 0.510
Ti 0.578 0.385 0.354
Ti 0.555 0.521 0.729
Al 0.313 0.013 0.873
Al 0.157 0.974 0.109
Al 0.802 0.616 0.105
Br 0.453 0.946 0.499
Br 0.374 0.550 0.579
Br 0.661 0.288 0.712
Br 0.893 0.971 0.358
Cl 0.112 0.197 0.104
Cl 0.090 0.162 0.613
Cl 0.017 0.599 0.230
Cl 0.819 0.373 0.480
Cl 0.464 0.568 0.101
Cl 0.259 0.855 0.977
Cl 0.325 0.527 0.830
Cl 0.887 0.515 0.973
Cl 0.554 0.185 0.959
Cl 0.552 0.616 0.349
Cl 0.947 0.769 0.557
Cl 0.413 0.890 0.755
Cl 0.676 0.270 0.225
Cl 0.262 0.277 0.364
Cl 0.846 0.686 0.773
Cl 0.360 0.925 0.227
Cl 0.010 0.092 0.841
Cl 0.816 0.862 0.090
Na has 6 Cl at 2.69–2.79 Å; Ti has 4 Br/Cl at 2.16–2.32 Å; Al has 4 Cl at 2.07–2.29 Å.

VASP's OSZICAR for S339 at 1 GPa, and the stress from its OUTCAR, to which the script adds a correction for the finite basis (the Pulay stress):
       N       E                     dE             d eps       ncg     rms          rms(c)
DAV:   1    -0.276545475915E+03   -0.27655E+03   -0.70664E+00  6792   0.329E+01    0.830E+00
DAV:   2    -0.274938710493E+03    0.16068E+01   -0.39224E+00  6944   0.267E+01    0.628E+00
DAV:   3    -0.274422509817E+03    0.51620E+00   -0.73042E-01  6704   0.168E+01    0.274E+00
DAV:   4    -0.274416497703E+03    0.60121E-02   -0.22945E-01  7192   0.370E+00    0.132E+00
DAV:   5    -0.274418862521E+03   -0.23648E-02   -0.59368E-02  7144   0.240E+00    0.565E-01
DAV:   6    -0.274413881654E+03    0.49809E-02   -0.19196E-02  6920   0.149E+00    0.352E-01
DAV:   7    -0.274414025376E+03   -0.14372E-03   -0.36072E-03  6944   0.617E-01    0.198E-01
DAV:   8    -0.274413308316E+03    0.71706E-03   -0.10462E-03  6960   0.473E-01    0.569E-02
DAV:   9    -0.274413355155E+03   -0.46839E-04   -0.46525E-04  7080   0.131E-01    0.530E-02
DAV:  10    -0.274413291418E+03    0.63737E-04   -0.41293E-05  4552   0.113E-01    0.147E-02
DAV:  11    -0.274413292017E+03   -0.59901E-06   -0.98666E-05  5880   0.545E-02    0.102E-02
DAV:  12    -0.274413291654E+03    0.36329E-06   -0.22889E-05  3376   0.331E-02
   1 F= -.27441329E+03 E0= -.27441329E+03  d E =-.715476E-14
  in kB       8.66083     8.64427     8.47022    -0.05387     0.06965     0.01533
  external pressure =        8.59 kB  Pullay stress =        0.00 kB

TiCl4 at 1 GPa, as DFT relaxed it:
C2/c; a 11.283, b 6.950, c 5.890, α 90.0, β 90.4, γ 90.0
Ti 4e 0.000 0.335 0.750
Cl 8f 0.117 0.613 0.927
Cl 8f 0.874 0.133 0.600
Ti has 6 Cl at 2.18–2.55 Å.

VASP's OSZICAR for TiCl4 at 1 GPa, and the stress from its OUTCAR, to which the script adds a correction for the finite basis (the Pulay stress):
       N       E                     dE             d eps       ncg     rms          rms(c)
DAV:   1    -0.957916618795E+02   -0.95792E+02   -0.31441E+00  4912   0.266E+01    0.846E+00
DAV:   2    -0.962752723762E+02   -0.48361E+00   -0.41317E+00  4784   0.677E+01    0.747E+00
DAV:   3    -0.945834347645E+02    0.16918E+01   -0.15216E+00  4960   0.193E+01    0.254E+00
DAV:   4    -0.945044260406E+02    0.79009E-01   -0.27453E-01  4936   0.674E+00    0.896E-01
DAV:   5    -0.945014380398E+02    0.29880E-02   -0.65182E-02  4960   0.258E+00    0.383E-01
DAV:   6    -0.945063941976E+02   -0.49562E-02   -0.87496E-03  4984   0.145E+00    0.466E-01
DAV:   7    -0.945025058915E+02    0.38883E-02   -0.23948E-03  4928   0.133E+00    0.101E-01
DAV:   8    -0.945025649399E+02   -0.59048E-04   -0.12238E-03  4944   0.256E-01    0.305E-02
DAV:   9    -0.945025700933E+02   -0.51533E-05   -0.11630E-04  4904   0.144E-01    0.380E-02
DAV:  10    -0.945025499126E+02    0.20181E-04   -0.64288E-06  2624   0.596E-02    0.192E-02
DAV:  11    -0.945025506331E+02   -0.72043E-06   -0.93218E-05  4816   0.699E-02    0.107E-02
DAV:  12    -0.945025481514E+02    0.24817E-05   -0.56596E-06  2104   0.185E-02
   1 F= -.94502548E+02 E0= -.94502548E+02  d E =-.623210E-48
  in kB       7.46656     7.57131     7.57417    -0.00000    -0.00000     0.08383
  external pressure =        7.54 kB  Pullay stress =        0.00 kB

TiBr4 at 1 GPa, as DFT relaxed it:
C2/c; a 11.976, b 7.368, c 6.254, α 90.0, β 90.5, γ 90.0
Ti 4e 0.000 0.337 0.750
Br 8f 0.118 0.614 0.925
Br 8f 0.874 0.131 0.598
Ti has 6 Br at 2.34–2.71 Å.

VASP's OSZICAR for TiBr4 at 1 GPa, and the stress from its OUTCAR, to which the script adds a correction for the finite basis (the Pulay stress):
       N       E                     dE             d eps       ncg     rms          rms(c)
DAV:   1    -0.150060238465E+03   -0.15006E+03   -0.32496E+00  4760   0.393E+01    0.776E+00
DAV:   2    -0.148963232854E+03    0.10970E+01   -0.38297E+00  4784   0.423E+01    0.948E+00
DAV:   3    -0.147746111844E+03    0.12171E+01   -0.10467E+00  4856   0.401E+01    0.218E+00
DAV:   4    -0.147696722945E+03    0.49389E-01   -0.55966E-01  4592   0.545E+00    0.506E-01
DAV:   5    -0.147714762675E+03   -0.18040E-01   -0.31247E-02  4248   0.138E+00    0.756E-01
DAV:   6    -0.147701944513E+03    0.12818E-01   -0.12360E-02  4944   0.229E+00    0.168E-01
DAV:   7    -0.147702690094E+03   -0.74558E-03   -0.64331E-03  4936   0.878E-01    0.195E-01
DAV:   8    -0.147701965252E+03    0.72484E-03   -0.20301E-03  4640   0.619E-01    0.369E-02
DAV:   9    -0.147701982941E+03   -0.17688E-04   -0.37919E-04  4576   0.123E-01    0.170E-02
DAV:  10    -0.147701975287E+03    0.76536E-05   -0.49902E-05  3928   0.359E-02    0.888E-03
DAV:  11    -0.147701977353E+03   -0.20660E-05   -0.50784E-06  2096   0.400E-02
   1 F= -.14770198E+03 E0= -.14770198E+03  d E =-.251127E-22
  in kB       8.04451     8.09042     8.11227     0.00000     0.00000     0.05747
  external pressure =        8.08 kB  Pullay stress =        0.00 kB

AlCl3 at 1 GPa, as DFT relaxed it:
R-3; a 5.869, b 5.869, c 16.947, α 90.0, β 90.0, γ 120.0
Al 6c 0.333 0.667 0.000
Cl 18f 0.667 0.980 0.255
Al has 6 Cl at 2.31 Å.

VASP's OSZICAR for AlCl3 at 1 GPa, and the stress from its OUTCAR, to which the script adds a correction for the finite basis (the Pulay stress):
       N       E                     dE             d eps       ncg     rms          rms(c)
DAV:   1    -0.624968912029E+02   -0.62497E+02   -0.14845E+00  3680   0.745E+00    0.261E+00
DAV:   2    -0.624922116690E+02    0.46795E-02   -0.58509E-02  4184   0.120E+00    0.188E+00
DAV:   3    -0.624917858598E+02    0.42581E-03   -0.17692E-02  4352   0.636E-01    0.574E-01
DAV:   4    -0.624913981794E+02    0.38768E-03   -0.17905E-03  4480   0.213E-01    0.160E-01
DAV:   5    -0.624913925331E+02    0.56463E-05   -0.28759E-04  4424   0.696E-02    0.705E-02
DAV:   6    -0.624913916253E+02    0.90773E-06   -0.23649E-05  4288   0.246E-02
   1 F= -.62491392E+02 E0= -.62491392E+02  d E =-.836916E-15
  in kB      10.01379    10.01379     9.78615     0.00000     0.00000    -0.00000
  external pressure =        9.94 kB  Pullay stress =        0.00 kB

